# Phonons of NbVO5 in DFT: Nb2V6SnO21

Calculated with VASP (r²SCAN+rVV10) and phonopy.

## The displacements

| Run | Atom | Displacement (Å) | Energy above the undisplaced cell (meV) | Restoring force over displacement (eV/Å²) | Electronic steps |
| --- | --- | --- | --- | --- | --- |
| 1 | O 1 | −0.0130 0.0130 0.0079 | 4.38 | 18.577 | 15 |
| 2 | O 1 | −0.0130 −0.0130 −0.0079 | 5.81 | 25.725 | 14 |
| 3 | O 1 | 0.0000 −0.0126 0.0155 | 2.14 | 7.251 | 14 |
| 4 | O 7 | −0.0130 0.0130 0.0079 | 2.68 | 10.169 | 13 |
| 5 | O 7 | −0.0130 −0.0130 −0.0079 | 4.37 | 18.521 | 13 |
| 6 | O 7 | 0.0000 −0.0126 0.0155 | 3.27 | 12.776 | 15 |
| 7 | O 13 | −0.0130 0.0130 0.0079 | 2.76 | 9.541 | 14 |
| 8 | O 13 | −0.0130 −0.0130 −0.0079 | 2.44 | 9.640 | 14 |
| 9 | O 13 | 0.0000 −0.0126 0.0155 | 5.99 | 24.991 | 14 |
| 10 | O 19 | −0.0130 0.0130 0.0079 | 5.81 | 25.744 | 14 |
| 11 | O 19 | −0.0130 −0.0130 −0.0079 | 2.59 | 9.374 | 15 |
| 12 | O 19 | 0.0000 −0.0126 0.0155 | 2.12 | 7.164 | 13 |
| 13 | O 25 | −0.0130 0.0130 0.0079 | 2.59 | 9.363 | 14 |
| 14 | O 25 | −0.0130 −0.0130 −0.0079 | 2.69 | 10.200 | 15 |
| 15 | O 25 | 0.0000 −0.0126 0.0155 | 6.49 | 28.950 | 14 |
| 16 | V 61 | −0.0130 0.0130 0.0079 | 10.13 | 47.035 | 16 |
| 17 | V 61 | −0.0130 −0.0130 −0.0079 | 10.11 | 46.949 | 15 |
| 18 | V 61 | 0.0000 −0.0126 0.0155 | 10.14 | 47.638 | 15 |
| 19 | Nb 73 | −0.0130 0.0130 0.0079 | 5.81 | 26.517 | 14 |
| 20 | Nb 73 | −0.0130 −0.0130 −0.0079 | 6.09 | 26.097 | 14 |
| 21 | Nb 73 | 0.0000 −0.0126 0.0155 | 7.41 | 35.240 | 14 |
| 22 | O 1 | 0.0130 −0.0130 −0.0079 | 4.41 | 18.495 | 14 |
| 23 | O 1 | 0.0130 0.0130 0.0079 | 5.52 | 24.162 | 14 |
| 24 | O 1 | 0.0000 0.0126 −0.0155 | 2.14 | 7.296 | 14 |
| 25 | O 7 | 0.0130 −0.0130 −0.0079 | 2.75 | 10.123 | 15 |
| 26 | O 7 | 0.0130 0.0130 0.0079 | 4.41 | 18.495 | 14 |
| 27 | O 7 | 0.0000 0.0126 −0.0155 | 3.18 | 12.618 | 13 |
| 28 | O 13 | 0.0130 −0.0130 −0.0079 | 2.44 | 9.636 | 14 |
| 29 | O 13 | 0.0130 0.0130 0.0079 | 2.76 | 9.536 | 14 |
| 30 | O 13 | 0.0000 0.0126 −0.0155 | 5.13 | 23.828 | 14 |
| 31 | O 19 | 0.0130 −0.0130 −0.0079 | 5.53 | 24.160 | 15 |
| 32 | O 19 | 0.0130 0.0130 0.0079 | 2.59 | 9.688 | 14 |
| 33 | O 19 | 0.0000 0.0126 −0.0155 | 2.15 | 7.325 | 14 |
| 34 | O 25 | 0.0130 −0.0130 −0.0079 | 2.59 | 9.692 | 14 |
| 35 | O 25 | 0.0130 0.0130 0.0079 | 2.75 | 10.115 | 14 |
| 36 | O 25 | 0.0000 0.0126 −0.0155 | 6.83 | 30.857 | 14 |
| 37 | V 61 | 0.0130 −0.0130 −0.0079 | 10.33 | 48.448 | 15 |
| 38 | V 61 | 0.0130 0.0130 0.0079 | 10.32 | 48.420 | 15 |
| 39 | V 61 | 0.0000 0.0126 −0.0155 | 9.76 | 45.029 | 13 |
| 40 | Nb 73 | 0.0130 −0.0130 −0.0079 | 6.09 | 26.163 | 15 |
| 41 | Nb 73 | 0.0130 0.0130 0.0079 | 5.79 | 26.477 | 14 |
| 42 | Nb 73 | 0.0000 0.0126 −0.0155 | 8.26 | 36.311 | 13 |

## The run that the report quotes

```
DAV:   9    -0.107747369433E+04    0.19560E-02   -0.33472E-03 12792   0.455E-01    0.306E-01
DAV:  10    -0.107747346394E+04    0.23039E-03   -0.10539E-03 12392   0.162E-01    0.226E-01
DAV:  11    -0.107747332921E+04    0.13473E-03   -0.35853E-04 11480   0.130E-01    0.898E-02
DAV:  12    -0.107747332772E+04    0.14869E-05   -0.10286E-04 11288   0.558E-02    0.502E-02
DAV:  13    -0.107747332479E+04    0.29245E-05   -0.33852E-05  9960   0.411E-02    0.355E-02
DAV:  14    -0.107747332134E+04    0.34525E-05   -0.14269E-05  7336   0.312E-02    0.174E-02
DAV:  15    -0.107747332157E+04   -0.22633E-06   -0.17353E-05  7816   0.196E-02
   1 F= -.10774733E+04 E0= -.10774733E+04  d E =-.634820E-16
```

```
  FREE ENERGIE OF THE ION-ELECTRON SYSTEM (eV)
  ---------------------------------------------------
  free  energy   TOTEN  =     -1077.47332157 eV

  energy  without entropy=    -1077.47332157  energy(sigma->0) =    -1077.47332157
 POSITION                                       TOTAL-FORCE (eV/Angst)
 -----------------------------------------------------------------------------------
     -6.30971     -5.26358     -1.07306        -0.009642     -0.056009      0.033884
     -6.30971     -5.26358      2.99099         0.000265     -0.006327     -0.003483
     -6.30971     -5.26358      7.05503         0.000350      0.006534      0.001339
     -6.30971      1.37177      2.99099         0.001349      0.008451      0.005243
     -6.30971      1.37177      7.05503        -0.001706      0.037230      0.014342
     -6.30971    -11.89893      2.99099         0.000320      0.006610     -0.012170
     -8.00711      0.32564      1.07306         0.005323      0.000968      0.002875
     -8.00711      0.32564      5.13710         0.001297      0.001206      0.000898
     -8.00711      0.32564      9.20115        -0.006697      0.002637     -0.006441
     -1.37177      0.32564      1.07306         0.153329     -0.098483      0.185955
     -8.00711     -6.30971      1.07306         0.001425     -0.003605     -0.008114
     -8.00711     -6.30971      5.13710        -0.003357      0.001837     -0.002755
     -9.95302     -0.00000      3.07655        -0.000753     -0.001456     -0.013208
     -3.31767     -6.63535      3.07655        -0.000427      0.001479     -0.031606
     -3.31767     -6.63535      7.14059        -0.004521     -0.000185     -0.039680
     -3.31767      0.00000      3.07655         0.000101     -0.003625     -0.007375
     -9.95302     -6.63535      3.07655         0.000315      0.001513     -0.029964
     -9.95302     -6.63535      7.14059         0.002189      0.000307     -0.030440
     -5.26358     -6.96098      5.13710         0.002070      0.000182     -0.002716
     -5.26358     -0.32564      1.07306        -0.016396     -0.003073      0.008075
     -5.26358     -0.32564      5.13710        -0.001137      0.000602      0.001216
     -5.26358     -0.32564      9.20115         0.007787     -0.000100     -0.005593
    -11.89893     -0.32564      1.07306        -0.087691     -0.008441      0.131636
     -5.26358     -6.96098      1.07306        -0.001967     -0.007631     -0.010911
     -6.96098     -1.37177     11.11908         0.000760     -0.013777     -0.002180
     -6.96098     -8.00711     -1.07306        -0.111221     -0.340291      0.308056
     -6.96098     -8.00711      2.99099        -0.000723      0.008466     -0.007950
     -6.96098     -8.00711      7.05503        -0.000891      0.001156     -0.000396
     -6.96098     -1.37177      2.99099        -0.001376     -0.010808      0.005894
     -6.96098     -1.37177      7.05503        -0.000309      0.006293     -0.004162
     -2.99204     -8.58126      5.13710         0.000403      0.006032     -0.003921
     -2.99204     -1.94591      1.07306        -0.004764     -0.036042      0.015918
     -2.99204     -1.94591      5.13710         0.004185      0.009591     -0.007088
     -9.62739     -8.58126      5.13710         0.000444      0.008987     -0.004584
     -9.62739     -1.94591      1.07306         0.003209     -0.027411      0.013678
     -9.62739     -1.94591      5.13710        -0.000567      0.008411     -0.004811
     -4.68944     -2.99204     -1.07306        -0.002894      0.001796      0.003088
     -4.68944     -2.99204      2.99099         0.002305     -0.000716      0.000694
     -4.68944     -2.99204      7.05503        -0.001811      0.001548     -0.000436
     -4.68944      3.64331      2.99099        -0.010654     -0.000243      0.005416
    -11.32479     -2.99204      2.99099        -0.050716      0.013668      0.020205
    -11.32479     -2.99204      7.05503         0.000327      0.002591     -0.003318
     -6.63535     -9.95302      5.05154         0.000112      0.008774      0.007192
     -6.63535     -3.31767      0.98750        -0.000421      0.001788      0.032478
     -6.63535     -3.31767      5.05154        -0.000003     -0.000873      0.022172
     -6.63535     -3.31767      9.11559        -0.000233     -0.000306      0.021454
     -6.63535      3.31767      5.05154        -0.002055      0.007861      0.055808
     -6.63535     -9.95302      0.98750        -0.001006      0.010940     -0.012677
     -8.58126      2.99204      2.99099         0.009412     -0.001707      0.005060
     -1.94591     -3.64331      2.99099         0.049138      0.012696      0.020009
     -1.94591     -3.64331      7.05503        -0.001716      0.003147     -0.005351
     -8.58126     -3.64331     -1.07306         0.003896      0.000120      0.004266
     -8.58126     -3.64331      2.99099        -0.003203     -0.001176     -0.000373
     -8.58126     -3.64331      7.05503         0.002080      0.000850     -0.000435
    -10.27866     -4.68944      9.20115         0.005690      0.009684      0.004220
     -3.64331     -4.68944      1.07306         0.000216     -0.000610      0.000719
     -3.64331     -4.68944      5.13710        -0.000512      0.002419     -0.001683
     -3.64331     -4.68944      9.20115        -0.008196      0.016043      0.006419
    -10.27866     -4.68944      1.07306        -0.000596      0.001404      0.001222
    -10.27866     -4.68944      5.13710        -0.001723      0.001860     -0.001961
     -6.63535     -6.64800     -2.01653         0.013881      0.639220     -0.709157
     -6.63535     -6.63535      2.03202        -0.001370      0.008120      0.025561
     -6.63535     -6.63535      6.09607         0.000438     -0.003556      0.002308
     -6.63535      0.00000      2.03202         0.003521     -0.000786     -0.013014
     -6.63535      0.00000      6.09607        -0.003619     -0.016555     -0.007734
     -6.63535     -0.00000     10.16012        -0.000799      0.005572      0.022354
     -3.31767     -3.31767     -2.03202        -0.007363     -0.007955     -0.005794
     -3.31767     -3.31767      2.03202        -0.026700      0.017804     -0.028263
     -3.31767     -3.31767      6.09607        -0.001133     -0.010374      0.010251
     -3.31767      3.31767      2.03202         0.002899     -0.014077     -0.008090
     -9.95302     -3.31767      2.03202         0.030271      0.007061     -0.026137
     -9.95302     -3.31767      6.09607         0.000060     -0.006613      0.008068
     -9.95302      0.00000      0.78223        -0.063589      0.004669      0.021541
     -9.95302     -0.00000      4.84627         0.011441     -0.000027      0.023763
     -3.31767     -6.63535      4.84627         0.003662     -0.006913      0.039280
     -3.31767      0.00000      0.78223         0.097389      0.031720      0.023543
     -3.31767      0.00000      4.84627        -0.011630     -0.000738      0.022941
     -9.95302     -6.63535      4.84627        -0.001358     -0.010192      0.033482
     -6.63535     -3.31767     -0.78223         0.002724     -0.023880     -0.037278
     -6.63535     -3.31767      3.28182        -0.000671      0.010530     -0.027598
     -6.63535     -3.31767      7.34586         0.002154     -0.008275     -0.017999
     -6.63535      3.31767      3.28182         0.001153      0.010479     -0.045666
     -6.63535      3.31767      7.34586         0.029485     -0.190811     -0.001921
     -6.63535     -9.95302      3.28182         0.000742     -0.027212      0.021911
 -----------------------------------------------------------------------------------
    total drift:                               -0.010750      0.008283      0.006116
```

## Frequencies at the wave vectors that the supercell holds, in THz

(0.333, 0.000, −0.333): 2.47 2.80 3.02 3.22 3.84 3.91 4.00 4.55 4.89 5.09 6.15 6.65 6.72 6.79 7.24 7.61 8.08 8.69 8.92 9.12 9.39 9.88 10.09 10.34 11.20 11.29 11.66 11.68 12.10 12.40 13.49 14.21 22.02 22.15 22.27 22.37 23.70 24.96 28.05 28.14 29.96 30.48

(0.167, 0.500, 0.333): 2.63 2.89 3.55 3.70 3.79 3.82 4.11 4.46 4.83 5.08 6.64 6.70 7.20 7.40 7.55 7.78 8.33 8.47 8.59 8.83 9.01 9.32 9.98 10.31 11.61 11.68 11.95 12.18 12.67 12.77 13.64 13.68 21.97 22.23 22.30 22.42 23.47 23.48 28.41 28.43 30.51 30.51

(0.500, 0.500, 0.000): 2.71 2.71 3.15 3.15 3.85 3.87 4.21 4.22 5.48 5.49 6.49 6.50 6.73 6.73 7.49 7.49 8.62 8.62 9.09 9.09 9.56 9.57 10.41 10.41 11.22 11.22 11.55 11.55 12.37 12.37 13.91 13.91 22.08 22.08 22.21 22.22 24.72 24.73 28.02 28.04 30.27 30.27

Further known sources of error: the phonons' missing dipole–dipole term.
